# Adsorption by DFT for S11: Sc5Sb2H21

Its self-consistent runs, the preliminary ones and those for corrections included. Energies and band edges depend on the cutoff and k-points, and different programs and functionals share no zero. A gap that is reported also takes in k-points off these meshes
| Program | Functional | Cutoff (eV) | Cell | Å³/atom | k-points | Energy (eV) | Band edges on its mesh (eV) | Pressure (GPa) | Largest force (eV/Å) |
| --- | --- | --- | --- | --- | --- | --- | --- | --- | --- |
| Our DFT code | r2scan+rvv10 | 500 | Sc10Sb4H42 | 11.685 | 10 | −48076.09444 |  | 0.009 | 0.1678 |
| Our DFT code | r2scan+rvv10 | 500 | Sc10Sb4H42 | 11.195 | 38 | −48076.24592 |  | −0.000 | 0.0002 |
| Our DFT code | r2scan+rvv10 | 500 | Sc10Sb4H42 | 11.228 | 85 | −48076.17439 |  | −0.001 | 0.0016 |
| Our DFT code | r2scan+rvv10 | 500 | H42Sb4Sc10 | 21.820 | 22 | −48076.03819 |  | −0.007 | 0.1676 |
| Our DFT code | r2scan+rvv10 | 500 | H42Sb4Sc10 | 21.820 | 22 | −48076.04034 |  | −0.004 | 0.1665 |
| Our DFT code | r2scan+rvv10 | 500 | H42Sb4Sc10O1 | 21.437 | 7 | −48641.99864 |  | 0.353 | 0.7511 |
| Our DFT code | r2scan+rvv10 | 500 | H42Sb4Sc10 | 21.820 | 7 | −48075.97756 |  | −0.037 | 0.2273 |
| Our DFT code | r2scan+rvv10 | 500 | H42Sb4Sc10O1 | 21.437 | 7 | −48641.67831 |  | 0.047 | 0.6532 |
| Our DFT code | r2scan+rvv10 | 500 | H42Sb4Sc10O1 | 21.437 | 11 | −48641.96466 |  | 0.391 | 0.7716 |
| Our DFT code | r2scan+rvv10 | 500 | H42Sb4Sc10 | 21.820 | 11 | −48075.89018 |  | 0.026 | 0.2832 |
| Our DFT code | r2scan+rvv10 | 500 | H42Sb4Sc10O1 | 21.437 | 11 | −48641.68192 |  | 0.037 | 0.5798 |
| Our DFT code | r2scan+rvv10 | 500 | H42Sb4Sc10O1 | 21.437 | 7 | −48644.70996 |  | 0.009 | 0.4897 |
| Our DFT code | r2scan+rvv10 | 500 | H42Sb4Sc10 | 21.820 | 7 | −48075.97841 |  | −0.034 | 0.2293 |
| Our DFT code | r2scan+rvv10 | 500 | H42Sb4Sc10O1 | 21.437 | 11 | −48644.66029 |  | 0.071 | 0.4551 |
| Our DFT code | r2scan+rvv10 | 500 | H42Sb4Sc10 | 21.820 | 11 | −48075.89086 |  | 0.028 | 0.2844 |
| Our DFT code | r2scan+rvv10 | 500 | H42Sb4Sc10O1 | 21.437 | 25 | −48642.08640 |  | 0.379 | 0.7949 |
| Our DFT code | r2scan+rvv10 | 500 | H42Sb4Sc10 | 21.820 | 25 | −48075.96529 |  | −0.003 | 0.1094 |
| Our DFT code | r2scan+rvv10 | 500 | H42Sb4Sc10 | 21.820 | 11 | −48075.88639 |  | 0.026 | 0.2836 |
| Our DFT code | r2scan+rvv10 | 500 | H43Sb4Sc10O1 | 21.067 | 7 | −48658.78302 |  | 0.029 | 0.8801 |
| Our DFT code | r2scan+rvv10 | 500 | H43Sb4Sc10O1 | 21.067 | 7 | −48659.10969 |  | 0.186 | 2.0856 |
| Our DFT code | r2scan+rvv10 | 500 | H43Sb4Sc10O1 | 21.067 | 7 | −48658.93657 |  | 0.117 | 2.8676 |
| Our DFT code | r2scan+rvv10 | 500 | H43Sb4Sc10O1 | 21.067 | 11 | −48659.69996 |  | 0.116 | 1.5177 |
| Our DFT code | r2scan+rvv10 | 500 | H43Sb4Sc10O1 | 21.067 | 11 | −48659.10445 |  | 0.161 | 3.0387 |
| Our DFT code | r2scan+rvv10 | 500 | H43Sb4Sc10O1 | 21.067 | 11 | −48658.84828 |  | −0.015 | 0.6832 |
| Our DFT code | r2scan+rvv10 | 500 | H43Sb4Sc10O1 | 21.067 | 7 | −48659.12173 |  | 0.104 | 1.8274 |
| Our DFT code | r2scan+rvv10 | 500 | H43Sb4Sc10O1 | 21.067 | 11 | −48659.46853 |  | 0.102 | 1.8251 |
| Our DFT code | r2scan+rvv10 | 500 | H43Sb4Sc10O1 | 21.067 | 11 | −48659.46876 |  | 0.105 | 1.8233 |
| Our DFT code | r2scan+rvv10 | 500 | H43Sb4Sc10O1 | 21.067 | 25 | −48659.10728 |  | 0.137 | 3.0515 |
| Our DFT code | r2scan+rvv10 | 500 | H42Sb4Sc10 | 21.820 | 25 | −48075.96629 |  | −0.000 | 0.1102 |
| Our DFT code | r2scan+rvv10 | 500 | H42Sb4Sc10 | 21.820 | 11 | −48075.89234 |  | 0.027 | 0.2833 |
| Our DFT code | r2scan+rvv10 | 500 | O1H2 | 650.000 | 1 | −599.93122 | −7.5152 −0.2824 | −0.000 | 0.0027 |
| Our DFT code | r2scan+rvv10 | 500 | H2 | 975.000 | 1 | −31.80139 | −10.7587 0.1264 | 0.000 | 0.0089 |
